# Charges and bonding: Ho2Re3H18, polymorph S32

Calculated with VASP (r²SCAN+rVV10, r²SCAN and HSE06).

The nominal charges in Ho2Re3H18 are Ho +3, Re +4 and H -1.

Charges and bonding of Ho2Re3H18 in polymorph S32
Structure: S32 (P1), 46 atoms
4f electrons kept in the core: Ho
Method: Bader basins of the density in r²SCAN with rVV10, by critic2

Bader charges (e) and basin volumes (Å³), as each element's mean (± is the change with lighter settings and to HSE06, and at least 0.01)
Ho: +1.89 ± 0.01, nominal charge +3, volume 14.7, sites from +1.87 to +1.92
Re: +0.75 ± 0.07, nominal charge +4, volume 14.8, sites from +0.56 to +0.91
H: -0.34 ± 0.01, nominal charge -1, volume 5.3, sites from -0.43 to -0.21
Nominal charges are assumed with the formula, for every polymorph alike, and need not be this structure's oxidation states

Hirshfeld charges (e), as each element's mean
Ho +0.57, Re -0.02, H -0.06

Least density on the line between neighbours (e/Å³), as a mean, with their mean distance and the ELF there
Re–H: 0.74 at 1.76 Å, ELF 0.50
Ho–H: 0.18 at 2.44 Å, ELF 0.15

Range of the smooth density's electrostatic energy at the nuclei, among each element's sites (eV; not core levels: no exchange, correlation or one-centre terms)
Ho 0.15, Re 0.60, H 1.29

Wall time and hardware
Rough PBE steps, only to start the orbitals (for the charges; the 2 starts that it took to settle the electrons), in VASP at 600 eV, 46 atoms of S32 (P1), 23 k-points, 123 bands: 258 s on 16 CPU cores (AMD EPYC)
r²SCAN+rVV10, self-consistent (for the charges; the 3 passes that it took to settle the electrons), in VASP at 600 eV, 46 atoms of S32 (P1), 23 k-points, 123 bands: 1130 s on 16 CPU cores (AMD EPYC)
Rough PBE steps, only to start the orbitals (for the charges), in VASP at 600 eV, 46 atoms of S32 (P1), 23 k-points, 124 bands: 129 s on 16 CPU cores (AMD EPYC)
r²SCAN+rVV10, self-consistent (for the charges), in VASP at 600 eV, 46 atoms of S32 (P1), 23 k-points, 124 bands: 340 s on 16 CPU cores (AMD EPYC)
r²SCAN+rVV10, ELF of converged orbitals (for the charges), in VASP at 600 eV, 46 atoms of S32 (P1), 23 k-points, 124 bands: 6 s on 16 CPU cores (AMD EPYC)
Rough PBE steps, only to start the orbitals (for the charges' error bars), in VASP at 500 eV, 46 atoms of S32 (P1), 8 k-points, 117 bands: 12 s on 60 CPU cores (Intel(R) Xeon(R) Processor)
r²SCAN, self-consistent (for the charges' error bars), in VASP at 500 eV, 46 atoms of S32 (P1), 8 k-points, 117 bands: 20 s on 60 CPU cores (Intel(R) Xeon(R) Processor)
HSE06, self-consistent from converged r²SCAN orbitals (for the charges' error bars), in VASP at 500 eV, 46 atoms of S32 (P1), 8 k-points, 90 bands: 288 s on 60 CPU cores (Intel(R) Xeon(R) Processor)
Bader basins in critic2, 46 atoms of S32 (P1), grid 72×120×144: 3.3 s with 16 CPU threads (AMD EPYC)
Hirshfeld charges in critic2, 46 atoms of S32 (P1), grid 72×120×144: 12.3 s with 16 CPU threads (AMD EPYC)
